# The linear electro-optic effect: CaTi2V4O15, polymorph S12

The nominal charges in CaTi2V4O15 are Ca +2, Ti +4, V +5 and O -2.

The modes are from r²SCAN+rVV10, and the response to a field from r²SCAN, in our DFT code.

A field changes the inverse of ε∞ by r times the field, which is the linear electro-optic effect. In a field too fast for the crystal to change its shape, r has two parts. The electrons' is −4d/n⁴ along a principal axis, from the second-harmonic tensor d that was calculated with the piezoelectricity. In pm/V, with the light's pairs xx, yy, zz, yz, xz and xy as rows and the field along x, y and z as columns, it is:

```
 0.000   0.192   0.000
 0.000   0.746   0.000
 0.000  -0.058   0.000
 0.029   0.000  -0.047
 0.000   0.029   0.000
 0.186   0.000   0.020
```

The ions' part comes from modes that both carry a dipole p and have a Raman tensor R. A field E moves the mode by p·E/ω², which changes ε∞ by 4πR/V times that. The dipoles and tensors are those calculated for the infrared and Raman spectra. Each mode gives the following to r₂₂, the largest entry of the whole, and to its own largest entry, in pm/V:

| cm⁻¹ | Symmetry | Size of p (e/√amu) | Size of R (Å²/√amu) | To r₂₂ | Its largest |
| --- | --- | --- | --- | --- | --- |
| 83.0 | B | 0.0590 | 0.979 | 0.0000 | 0.1726 |
| 88.3 | A | 0.2678 | 0.643 | 0.1331 | 1.6744 |
| 97.1 | B | 0.1130 | 0.408 | 0.0000 | 0.1565 |
| 103.0 | A | 0.0396 | 0.953 | 0.0497 | 0.2181 |
| 113.4 | A | 0.0822 | 0.426 | 0.0882 | 0.0993 |
| 126.3 | A | 0.0709 | 0.921 | 0.0252 | 0.2032 |
| 129.4 | B | 0.3526 | 0.183 | 0.0000 | 0.1359 |
| 131.4 | B | 0.2059 | 0.656 | 0.0000 | 0.2487 |
| 144.2 | B | 0.7173 | 0.342 | 0.0000 | 0.4868 |
| 150.7 | A | 0.1689 | 1.090 | -0.0642 | 0.3252 |
| 157.1 | A | 0.3262 | 0.324 | -0.1224 | 0.1903 |
| 165.9 | B | 0.4508 | 0.533 | 0.0000 | 0.2805 |
| 181.0 | A | 0.1253 | 1.247 | -0.0137 | 0.1614 |
| 186.5 | B | 0.2542 | 0.504 | 0.0000 | 0.0951 |
| 206.7 | B | 1.3545 | 0.266 | 0.0000 | 0.2651 |
| 214.2 | B | 0.0891 | 2.331 | 0.0000 | 0.1401 |
| 214.8 | A | 0.1977 | 1.154 | -0.0006 | 0.1826 |
| 221.9 | A | 0.7040 | 0.773 | 0.0565 | 0.4917 |
| 225.3 | B | 0.5319 | 0.585 | 0.0000 | 0.1659 |
| 241.5 | B | 0.5144 | 0.297 | 0.0000 | 0.0701 |
| 246.9 | A | 1.7173 | 1.801 | 1.7193 | 1.7694 |
| 251.1 | A | 0.7981 | 1.040 | -0.2896 | 0.6340 |
| 257.7 | B | 0.2571 | 0.966 | 0.0000 | 0.0869 |
| 264.2 | A | 0.2260 | 2.809 | -0.1792 | 0.3628 |
| 276.6 | A | 1.1514 | 1.020 | 0.0543 | 0.5979 |
| 279.6 | B | 0.5344 | 0.330 | 0.0000 | 0.0708 |
| 297.8 | B | 0.3424 | 0.591 | 0.0000 | 0.0965 |
| 307.8 | A | 0.3033 | 4.083 | 0.0431 | 0.5687 |
| 319.1 | A | 0.4958 | 0.605 | 0.1046 | 0.1461 |
| 322.6 | B | 0.0611 | 1.095 | 0.0000 | 0.0187 |
| 335.8 | B | 0.4071 | 1.019 | 0.0000 | 0.1048 |
| 340.8 | A | 0.3234 | 2.958 | 0.2152 | 0.4587 |
| 345.3 | B | 0.3090 | 1.577 | 0.0000 | 0.0915 |
| 355.9 | A | 0.0239 | 1.287 | 0.0025 | 0.0122 |
| 357.1 | A | 0.3671 | 2.448 | 0.1047 | 0.2996 |
| 357.3 | B | 0.2784 | 1.475 | 0.0000 | 0.0993 |
| 366.8 | B | 0.3499 | 2.367 | 0.0000 | 0.1790 |
| 376.4 | B | 1.2983 | 0.141 | 0.0000 | 0.0489 |
| 384.0 | A | 0.7021 | 4.422 | 0.2024 | 0.7505 |
| 411.3 | B | 0.8721 | 1.055 | 0.0000 | 0.1875 |
| 416.7 | A | 0.7070 | 4.964 | 0.0538 | 0.9109 |
| 423.0 | B | 0.5532 | 4.549 | 0.0000 | 0.3966 |
| 423.1 | A | 0.3540 | 2.536 | -0.1719 | 0.1719 |
| 430.4 | A | 0.4571 | 0.715 | 0.0677 | 0.0677 |
| 434.2 | B | 0.6384 | 4.127 | 0.0000 | 0.5764 |
| 457.7 | A | 0.1050 | 4.857 | -0.0165 | 0.1068 |
| 559.3 | B | 0.2002 | 0.157 | 0.0000 | 0.0028 |
| 572.6 | A | 0.0826 | 1.823 | 0.0121 | 0.0216 |
| 655.2 | B | 0.7152 | 0.387 | 0.0000 | 0.0163 |
| 714.9 | A | 0.8859 | 1.488 | 0.0571 | 0.1006 |
| 724.2 | B | 1.4881 | 4.916 | 0.0000 | 0.5650 |
| 736.1 | A | 1.6854 | 1.473 | 0.1983 | 0.1983 |
| 753.8 | A | 2.2010 | 1.340 | -0.2063 | 0.2063 |
| 754.1 | B | 2.4711 | 0.763 | 0.0000 | 0.1051 |
| 760.4 | B | 0.7712 | 10.462 | 0.0000 | 0.4834 |
| 835.7 | A | 0.3775 | 8.062 | 0.0694 | 0.2052 |
| 862.4 | B | 2.0670 | 2.311 | 0.0000 | 0.2654 |
| 913.2 | A | 0.2498 | 4.695 | 0.0195 | 0.0651 |
| 938.4 | B | 0.4108 | 0.870 | 0.0000 | 0.0138 |
| 985.4 | B | 0.8430 | 0.496 | 0.0000 | 0.0138 |
| 987.1 | A | 0.0451 | 6.159 | -0.0121 | 0.0121 |
| 990.2 | A | 0.3280 | 9.923 | 0.0897 | 0.1554 |
| 1030.5 | B | 0.3804 | 1.986 | 0.0000 | 0.0299 |

Together with the electrons' part, the tensor at zero strain is:

```
 0.000   1.442   0.000
 0.000   3.035   0.000
 0.000  -0.849   0.000
 0.708   0.000   0.472
 0.000   0.250   0.000
 0.259   0.000  -0.234
```

So r₂₂ is 0.746 from the electrons plus 2.290 from the ions, or 3.035 pm/V. The bound on d gives an error of 0.008, an error of 0.221 Å² in each atom's Raman slopes 0.127, the tests of the frequencies 0.006 and the error of ε∞ 0.029, which is 0.131 in quadrature. A slow field also strains the crystal, which adds a part that isn't included. The light's frequency is taken as zero.

The error bars are numerical, and rounded up. They leave out the functional's own error, which is usually the larger, and all effects of temperature.
